# A search for the easiest sulfiding for S6: CoSn4S2N2O12

Its self-consistent runs, the preliminary ones and those for corrections included. Energies and band edges depend on the cutoff and k-points, and different programs and functionals share no zero
| Program | Functional | Cutoff (eV) | Cell | Å³/atom | k-points | Energy (eV) | Pressure (GPa) | Largest force (eV/Å) |
| --- | --- | --- | --- | --- | --- | --- | --- | --- |
| VASP | r2scan+rvv10 (spin) | 500 | N4 | 22.291 | 15 | −36.05273 |  | 0.8849 |
| VASP | r2scan+rvv10 | 600 | N4 | 20.298 | 9 | −36.10098 | 0.019 | 0.0264 |
| VASP | r2scan+rvv10 | 600 | N4 | 20.013 | 9 | −36.10137 | 0.050 | 0.0315 |
| VASP | r2scan+rvv10 | 600 | N4 | 20.013 | 39 | −36.10162 | −0.013 | 0.0309 |
| VASP | r2scan+rvv10 (spin) | 500 | Co4S8 | 14.048 | 6 | −124.21548 |  | 0.1117 |
| VASP | r2scan+rvv10 (spin) | 600 | Co4S8 | 13.936 | 8 | −124.44558 | −0.133 | 0.0024 |
| VASP | r2scan+rvv10 | 500 | Co4S8 | 13.936 | 15 | −122.86960 |  | 0.4805 |
| VASP | r2scan+rvv10 (spin) | 500 | Co4S8 | 13.936 | 15 | −124.26033 |  | 0.0087 |
| VASP | r2scan+rvv10 (spin) | 500 | Co4S8 | 13.936 | 35 | −123.89811 |  | 0.2230 |
| VASP | r2scan+rvv10 (spin) | 500 | Co8S16 | 13.936 | 14 | −247.52652 |  | 0.1661 |
| VASP | r2scan+rvv10 (spin) | 500 | Co4S8 | 15.904 | 15 | −123.17196 |  | 0.5692 |
| VASP | r2scan+rvv10 (spin) | 500 | Co4S8 | 15.904 | 35 | −122.94404 |  | 0.7865 |
| VASP | r2scan+rvv10 (spin) | 500 | Co8S16 | 15.904 | 14 | −245.49771 |  | 0.5602 |
| VASP | r2scan+rvv10 (spin) | 600 | Co4S8 | 13.936 | 22 | −124.42160 | −0.118 | 0.0097 |
| VASP | r2scan+rvv10 (spin) | 500 | Sn2O4 | 12.091 | 15 | −83.33456 |  | 0.0493 |
| VASP | r2scan+rvv10 | 600 | Sn2O4 | 12.022 | 12 | −83.33614 | −0.017 | 0.0026 |
| VASP | r2scan+rvv10 | 600 | Sn2O4 | 12.022 | 42 | −83.34061 | 0.068 | 0.0047 |
| VASP | r2scan+rvv10 (spin) | 500 | Co4S6O24 | 12.413 | 4 | −284.83486 |  | 0.7709 |
| VASP | r2scan+rvv10 (spin) | 600 | Co4S6O24 | 12.573 | 4 | −286.02708 | 0.018 | 0.0254 |
| VASP | r2scan+rvv10 (spin) | 600 | Co4S6O24 | 12.573 | 13 | −286.02690 | −0.108 | 0.0249 |
| VASP | r2scan+rvv10 | 500 | Co4S6O24 | 12.573 | 6 | −282.85403 |  | 1.0665 |
| VASP | r2scan+rvv10 (spin) | 500 | Co4S6O24 | 12.573 | 6 | −285.72194 |  | 0.0280 |
| VASP | r2scan+rvv10 (spin) | 500 | Co4S6O24 | 12.573 | 6 | −285.71690 |  | 0.0671 |
| VASP | r2scan+rvv10 (spin) | 500 | Co4S6O24 | 12.573 | 6 | −285.86863 |  | 0.0945 |
| VASP | r2scan+rvv10 (spin) | 500 | Co4S6O24 | 12.573 | 6 | −285.86251 |  | 0.0787 |
| VASP | r2scan+rvv10 | 600 | Co4S6O24 | 11.500 | 4 | −284.59204 | −0.064 | 0.0124 |
| VASP | r2scan+rvv10 (spin) | 600 | Co4S6O24 | 12.573 | 13 | −286.17321 | −0.264 | 0.0906 |
| VASP | r2scan+rvv10 | 600 | Co4S6O24 | 11.500 | 13 | −284.59343 | −0.111 | 0.0126 |
| VASP | r2scan+rvv10 (spin) | 500 | Sn4S6O24 | 15.006 | 4 | −332.94547 |  | 0.1869 |
| VASP | r2scan+rvv10 | 600 | Sn4S6O24 | 13.463 | 4 | −333.37970 | −0.091 | 0.0116 |
| VASP | r2scan+rvv10 | 600 | Sn4S6O24 | 13.383 | 4 | −333.38032 | 0.046 | 0.0088 |
| VASP | r2scan+rvv10 | 600 | Sn4S6O24 | 13.383 | 14 | −333.38139 | −0.006 | 0.0095 |
| VASP | r2scan+rvv10 | 600 | S1H2 | 650.000 | 1 | −14.82476 | −0.001 | 0.0001 |
| VASP | r2scan+rvv10 | 600 | S1H2 | 650.000 | 1 | −14.82476 | −0.001 | 0.0002 |
| VASP | r2scan+rvv10 | 600 | O1H2 | 650.000 | 1 | −15.06425 | −0.002 | 0.0013 |
| VASP | r2scan+rvv10 | 600 | O1H2 | 650.000 | 1 | −15.06427 | −0.002 | 0.0012 |
| VASP | r2scan+rvv10 (spin) | 500 | Co3S8 | 15.095 | 8 | −108.71478 |  | 0.3582 |
| VASP | r2scan+rvv10 (spin) | 600 | Co3S8 | 14.796 | 12 | −108.89092 | −0.144 | 0.0085 |
| VASP | r2scan+rvv10 | 500 | Co3S8 | 14.796 | 26 | −108.62870 |  | 0.2359 |
| VASP | r2scan+rvv10 (spin) | 500 | Co3S8 | 14.796 | 26 | −108.76060 |  | 0.0209 |
| VASP | r2scan+rvv10 (spin) | 500 | Co3S8 | 14.796 | 68 | −108.76053 |  | 0.0210 |
| VASP | r2scan+rvv10 (spin) | 500 | Co6S16 | 14.796 | 14 | −217.45461 |  | 0.0416 |
| VASP | r2scan+rvv10 (spin) | 500 | Co3S8 | 16.884 | 26 | −107.74781 |  | 0.8276 |
| VASP | r2scan+rvv10 (spin) | 500 | Co3S8 | 16.884 | 68 | −107.74778 |  | 0.8276 |
| VASP | r2scan+rvv10 (spin) | 500 | Co6S16 | 16.884 | 14 | −215.46800 |  | 0.7936 |
| VASP | r2scan+rvv10 (spin) | 600 | Co3S8 | 14.796 | 46 | −108.88612 | −0.001 | 0.0152 |
| VASP | r2scan+rvv10 (spin) | 500 | Sn12O24 | 12.013 | 6 | −499.65001 |  | 0.0407 |
| VASP | r2scan+rvv10 | 600 | Sn12O24 | 11.934 | 6 | −499.66321 | 0.078 | 0.0116 |
| VASP | r2scan+rvv10 | 600 | Sn12O24 | 11.934 | 18 | −499.67824 | 0.055 | 0.0099 |
| VASP | r2scan+rvv10 (spin) | 500 | Sn2S2O10 | 13.141 | 12 | −143.69741 |  | 0.1630 |
| VASP | r2scan+rvv10 | 600 | Sn2S2O10 | 12.905 | 10 | −143.76325 | 0.211 | 0.0308 |
| VASP | r2scan+rvv10 | 600 | Sn2S2O10 | 12.905 | 44 | −143.76406 | 0.198 | 0.0311 |
